# More states and competing phases in DFT: CeTm3Ga2

DFT here is VASP in r²SCAN+rVV10.

Tm, as DFT relaxed it:
P63/mmc; a 3.543, b 3.543, c 5.494, α 90.0, β 90.0, γ 120.0
Tm 2c 0.333 0.667 0.250
Tm has 12 neighbours at 3.42–3.54 Å.

The relaxation of Tm on the coarser k-mesh, printed by the script:
step  energy/eV  volume/Å³  force/(eV/Å)  pressure/GPa  cycles
   1  -69.75267     61.747             0        -1.499       8
   2  -69.76155     60.521             0        -0.579      10
   3  -69.76425     59.736             0         0.086      11

VASP's OSZICAR for Tm, on the final 11×11×6 k-mesh:
       N       E                     dE             d eps       ncg     rms          rms(c)
DAV:   1    -0.697591349451E+02   -0.69759E+02   -0.63034E-01  4224   0.488E+00    0.265E+00
DAV:   2    -0.697600050386E+02   -0.87009E-03   -0.49514E-02  4648   0.163E+00    0.186E+00
DAV:   3    -0.697596826482E+02    0.32239E-03   -0.16380E-02  4824   0.791E-01    0.656E-01
DAV:   4    -0.697583346714E+02    0.13480E-02   -0.29072E-03  4792   0.373E-01    0.234E-01
DAV:   5    -0.697585381769E+02   -0.20351E-03   -0.18694E-04  4472   0.858E-02    0.248E-02
DAV:   6    -0.697585310419E+02    0.71350E-05   -0.36518E-06  4032   0.129E-02    0.197E-02
DAV:   7    -0.697585177456E+02    0.13296E-04   -0.48179E-07  3200   0.616E-03    0.629E-04
DAV:   8    -0.697585177041E+02    0.41464E-07   -0.12438E-07  2096   0.276E-03
   1 F= -.69758518E+02 E0= -.69751573E+02  d E =-.138898E-01

CeTm2, as DFT relaxed it:
R-3m; a 3.480, b 3.480, c 24.774, α 90.0, β 90.0, γ 120.0
Ce 3a 0.000 0.000 0.000
Tm 6c 0.667 0.333 0.110
Ce has 12 neighbours at 3.39–3.48 Å; Tm has 12 neighbours at 3.39–3.48 Å.

The relaxation of CeTm2 on the coarser k-mesh, printed by the script:
step   energy/eV  volume/Å³  force/(eV/Å)  pressure/GPa  cycles
   1  -100.25839     94.199        0.1935        -1.515     118
   2  -100.27012     92.328         0.197        -0.837      22
   3  -100.28143      90.27        0.0645         0.093      17
   4  -100.28184     90.309        0.0073         0.079      23
   5   -100.2595     90.309        0.0002         0.064       5
   6  -100.26766     90.309        0.0409         2.541     105
   7  -100.27922     92.128        0.0033        -0.661       5
   8  -100.28036     91.476        0.0147        -0.388      23
   9  -100.28121     90.717        0.0103        -0.085      16
  10   -100.2813     89.985        0.0027           0.2      16
  11  -100.18922     89.985        0.1244        -1.278     153
  12  -100.20067     88.197        0.1326        -0.522      23
  13  -100.20756     86.589        0.0142         0.037      33

VASP's OSZICAR for CeTm2, on the final 11×11×4 k-mesh:
       N       E                     dE             d eps       ncg     rms          rms(c)
DAV:   1     0.151775351076E+03    0.15178E+03   -0.13203E+04 16569   0.117E+03
DAV:   2    -0.707823220837E+02   -0.22256E+03   -0.20576E+03 19476   0.337E+02
DAV:   3    -0.104487416824E+03   -0.33705E+02   -0.31205E+02 25911   0.949E+01
DAV:   4    -0.106701297213E+03   -0.22139E+01   -0.21154E+01 27054   0.242E+01
DAV:   5    -0.106792520591E+03   -0.91223E-01   -0.90740E-01 27366   0.523E+00
DAV:   6    -0.106800580577E+03   -0.80600E-02   -0.80571E-02 26541   0.125E+00    0.366E+01
DAV:   7    -0.100252848493E+03    0.65477E+01   -0.57830E+00 25986   0.939E+00    0.286E+01
DAV:   8    -0.101076315931E+03   -0.82347E+00   -0.63320E+00 21156   0.855E+00    0.167E+01
DAV:   9    -0.100778071806E+03    0.29824E+00   -0.53743E+00 24129   0.149E+01    0.200E+01
DAV:  10    -0.100785896133E+03   -0.78243E-02   -0.43191E-01 27396   0.399E+00    0.772E+00
DAV:  11    -0.100319937061E+03    0.46596E+00   -0.48505E-01 27240   0.266E+00    0.452E+00
DAV:  12    -0.100227855579E+03    0.92081E-01   -0.13353E-01 22998   0.181E+00    0.212E+00
DAV:  13    -0.100224416144E+03    0.34394E-02   -0.15181E-02 30408   0.616E-01    0.158E+00
DAV:  14    -0.100238838944E+03   -0.14423E-01   -0.92043E-03 19845   0.571E-01    0.199E+00
DAV:  15    -0.100244746098E+03   -0.59072E-02   -0.81468E-02 26859   0.120E+00    0.110E+00
DAV:  16    -0.100246515512E+03   -0.17694E-02   -0.75597E-03 25668   0.471E-01    0.944E-01
DAV:  17    -0.100246793313E+03   -0.27780E-03   -0.81974E-04 24402   0.152E-01    0.910E-01
DAV:  18    -0.100244522568E+03    0.22707E-02   -0.19752E-03 22416   0.192E-01    0.186E+00
DAV:  19    -0.100262677932E+03   -0.18155E-01   -0.98181E-02 24399   0.111E+00    0.161E+00
DAV:  20    -0.100261276740E+03    0.14012E-02   -0.29944E-03 18759   0.421E-01    0.151E+00
DAV:  21    -0.100260928357E+03    0.34838E-03   -0.21293E-04 27564   0.111E-01    0.148E+00
DAV:  22    -0.100262716764E+03   -0.17884E-02   -0.98922E-04 21606   0.138E-01    0.154E+00
DAV:  23    -0.100265500547E+03   -0.27838E-02   -0.44769E-03 22416   0.297E-01    0.160E+00
DAV:  24    -0.100263265325E+03    0.22352E-02   -0.14370E-03 26526   0.180E-01    0.139E+00
DAV:  25    -0.100261413729E+03    0.18516E-02   -0.39937E-03 25842   0.226E-01    0.104E+00
DAV:  26    -0.100260528406E+03    0.88532E-03   -0.56363E-03 22605   0.320E-01    0.775E-01
DAV:  27    -0.100257722656E+03    0.28058E-02   -0.14473E-02 23343   0.517E-01    0.595E-01
DAV:  28    -0.100258636062E+03   -0.91341E-03   -0.30466E-03 29079   0.222E-01    0.723E-01
DAV:  29    -0.100258838110E+03   -0.20205E-03   -0.30920E-03 21216   0.274E-01    0.988E-01
DAV:  30    -0.100259497025E+03   -0.65891E-03   -0.31218E-03 23502   0.231E-01    0.746E-01
DAV:  31    -0.100261077163E+03   -0.15801E-02   -0.21162E-03 21771   0.220E-01    0.652E-01
DAV:  32    -0.100260971013E+03    0.10615E-03   -0.50826E-04 26412   0.100E-01    0.533E-01
DAV:  33    -0.100261165450E+03   -0.19444E-03   -0.62843E-04 22362   0.929E-02    0.378E-01
DAV:  34    -0.100261189042E+03   -0.23593E-04   -0.88633E-04 21459   0.137E-01    0.223E-01
DAV:  35    -0.100261236813E+03   -0.47770E-04   -0.27236E-04 28644   0.689E-02    0.147E-01
DAV:  36    -0.100261243293E+03   -0.64801E-05   -0.14365E-05 27447   0.198E-02    0.149E-01
DAV:  37    -0.100261259304E+03   -0.16011E-04   -0.51934E-05 22185   0.262E-02    0.897E-02
DAV:  38    -0.100261291946E+03   -0.32642E-04   -0.15127E-04 20646   0.390E-02    0.645E-02
DAV:  39    -0.100261302311E+03   -0.10365E-04   -0.40892E-05 21240   0.227E-02    0.635E-02
DAV:  40    -0.100261306696E+03   -0.43853E-05   -0.17004E-05 16440   0.134E-02    0.595E-02
DAV:  41    -0.100261318638E+03   -0.11942E-04   -0.50367E-05 18813   0.195E-02    0.644E-02
DAV:  42    -0.100261320696E+03   -0.20579E-05   -0.36090E-05 21120   0.197E-02    0.551E-02
DAV:  43    -0.100261321227E+03   -0.53093E-06   -0.28664E-05 20724   0.165E-02    0.453E-02
DAV:  44    -0.100261321287E+03   -0.59879E-07   -0.19402E-05 20436   0.140E-02    0.318E-02
DAV:  45    -0.100261321690E+03   -0.40332E-06   -0.32168E-06 16614   0.947E-03
   1 F= -.10026132E+03 E0= -.10024783E+03  d E =-.269897E-01  mag=     0.8665

CeTm3, as DFT relaxed it:
P63/mmc; a 7.095, b 7.095, c 5.647, α 90.0, β 90.0, γ 120.0
Ce 2c 0.667 0.333 0.750
Tm 6h 0.834 0.166 0.250
Ce has 12 neighbours at 3.50–3.55 Å; Tm has 12 neighbours at 3.48–3.57 Å.

The relaxation of CeTm3 on the coarser k-mesh, printed by the script:
step   energy/eV  volume/Å³  force/(eV/Å)  pressure/GPa  cycles
   1  -270.07793    254.543        0.0278        -1.142      39
   2  -270.10645    249.486        0.0282        -0.482      21
   3  -270.11287    245.675          0.01         0.143      19
   4  -270.11345    246.212        0.0009         0.021      26

VASP's OSZICAR for CeTm3, on the final 6×6×6 k-mesh:
       N       E                     dE             d eps       ncg     rms          rms(c)
DAV:   1     0.572583535474E+03    0.57258E+03   -0.34289E+04  6272   0.160E+03
DAV:   2    -0.133477159812E+03   -0.70606E+03   -0.66357E+03  7328   0.554E+02
DAV:   3    -0.267434779764E+03   -0.13396E+03   -0.12613E+03  9440   0.167E+02
DAV:   4    -0.281888518692E+03   -0.14454E+02   -0.13408E+02 10912   0.490E+01
DAV:   5    -0.282954055977E+03   -0.10655E+01   -0.97810E+00 11576   0.111E+01
DAV:   6    -0.283058199766E+03   -0.10414E+00   -0.97828E-01 10976   0.293E+00    0.583E+01
DAV:   7    -0.269840884086E+03    0.13217E+02   -0.55806E+00  9576   0.123E+01    0.365E+01
DAV:   8    -0.271858656501E+03   -0.20178E+01   -0.21909E+01 10736   0.186E+01    0.426E+01
DAV:   9    -0.271711705111E+03    0.14695E+00   -0.36438E+00 10632   0.617E+00    0.172E+01
DAV:  10    -0.270004280870E+03    0.17074E+01   -0.24868E+00  9896   0.478E+00    0.720E+00
DAV:  11    -0.270417771268E+03   -0.41349E+00   -0.17174E+00 10768   0.445E+00    0.157E+01
DAV:  12    -0.269958550357E+03    0.45922E+00   -0.16108E+00  9888   0.488E+00    0.448E+00
DAV:  13    -0.270069662640E+03   -0.11111E+00   -0.17612E-01  9488   0.172E+00    0.523E+00
DAV:  14    -0.270034558347E+03    0.35104E-01   -0.11246E-02 10024   0.512E-01    0.493E+00
DAV:  15    -0.270092897916E+03   -0.58340E-01   -0.63729E-02 10648   0.123E+00    0.424E+00
DAV:  16    -0.270091501887E+03    0.13960E-02   -0.14821E-01 10808   0.143E+00    0.208E+00
DAV:  17    -0.270107820708E+03   -0.16319E-01   -0.54873E-02  9448   0.884E-01    0.128E+00
DAV:  18    -0.270117297408E+03   -0.94767E-02   -0.88048E-02 10392   0.109E+00    0.212E+00
DAV:  19    -0.270121978215E+03   -0.46808E-02   -0.10763E-02  9704   0.514E-01    0.207E+00
DAV:  20    -0.270124476635E+03   -0.24984E-02   -0.28468E-03 10984   0.218E-01    0.206E+00
DAV:  21    -0.270124386999E+03    0.89636E-04   -0.15363E-03  9704   0.166E-01    0.183E+00
DAV:  22    -0.270124662314E+03   -0.27532E-03   -0.70500E-03  9472   0.346E-01    0.115E+00
DAV:  23    -0.270125862376E+03   -0.12001E-02   -0.18104E-02  9336   0.502E-01    0.575E-01
DAV:  24    -0.270127553679E+03   -0.16913E-02   -0.42608E-03  9168   0.300E-01    0.574E-01
DAV:  25    -0.270127582320E+03   -0.28641E-04   -0.43521E-03 10680   0.256E-01    0.143E-01
DAV:  26    -0.270128093850E+03   -0.51153E-03   -0.11749E-03  9720   0.143E-01    0.215E-01
DAV:  27    -0.270128255838E+03   -0.16199E-03   -0.60664E-04  8800   0.973E-02    0.242E-01
DAV:  28    -0.270128189362E+03    0.66477E-04   -0.26028E-04 10504   0.622E-02    0.147E-01
DAV:  29    -0.270128216688E+03   -0.27326E-04   -0.51840E-05  8848   0.287E-02    0.965E-02
DAV:  30    -0.270128263633E+03   -0.46945E-04   -0.11138E-04  9072   0.392E-02    0.756E-02
DAV:  31    -0.270128291286E+03   -0.27653E-04   -0.48013E-05  9424   0.264E-02    0.738E-02
DAV:  32    -0.270128299916E+03   -0.86305E-05   -0.95414E-06  7024   0.141E-02    0.668E-02
DAV:  33    -0.270128308581E+03   -0.86647E-05   -0.12738E-05  7824   0.153E-02    0.608E-02
DAV:  34    -0.270128314106E+03   -0.55245E-05   -0.78655E-06  7104   0.120E-02    0.461E-02
DAV:  35    -0.270128318712E+03   -0.46060E-05   -0.87573E-06  7192   0.120E-02    0.329E-02
DAV:  36    -0.270128319367E+03   -0.65535E-06   -0.48322E-06  6128   0.103E-02
   1 F= -.27012832E+03 E0= -.27009959E+03  d E =-.574641E-01  mag=     4.3263

